# A search for the whole electrode reaction for F1-1: TaBi6SbF40

Its self-consistent runs, the preliminary ones and those for corrections included. Energies and band edges depend on the cutoff and k-points, and different programs and functionals share no zero
| Program | Functional | Cutoff (eV) | Cell | Å³/atom | k-points | Energy (eV) | Pressure (GPa) | Largest force (eV/Å) |
| --- | --- | --- | --- | --- | --- | --- | --- | --- |
| VASP | r2scan+rvv10 (spin) | 500 | Bi1F5 | 15.939 | 9 | −83.63729 |  | 0.0761 |
| VASP | r2scan+rvv10 | 600 | Bi1F5 | 14.090 | 9 | −83.69603 | −0.001 | 0.0054 |
| VASP | r2scan+rvv10 | 600 | Bi1F5 | 14.090 | 42 | −83.69678 | −0.023 | 0.0066 |
| VASP | r2scan+rvv10 (spin) | 500 | Ta4F20 | 15.264 | 8 | −342.43055 |  | 0.1129 |
| VASP | r2scan+rvv10 | 600 | Ta4F20 | 13.170 | 6 | −342.61875 | 0.037 | 0.0052 |
| VASP | r2scan+rvv10 | 600 | Ta4F20 | 13.170 | 24 | −342.61932 | 0.049 | 0.0048 |
| VASP | r2scan+rvv10 (spin) | 500 | Sb3Bi1F20 | 15.453 | 8 | −245.15106 |  | 0.1568 |
| VASP | r2scan+rvv10 | 600 | Sb3Bi1F20 | 13.288 | 6 | −245.37985 | 0.013 | 0.0089 |
| VASP | r2scan+rvv10 | 600 | Sb3Bi1F20 | 13.320 | 6 | −245.38111 | −0.036 | 0.0146 |
| VASP | r2scan+rvv10 | 600 | Sb3Bi1F20 | 13.320 | 24 | −245.38088 | −0.080 | 0.0149 |
| VASP | r2scan+rvv10 (spin) | 500 | Li1F1 | 8.176 | 20 | −13.27824 |  | 0.0000 |
| VASP | r2scan+rvv10 | 600 | Li1F1 | 7.865 | 16 | −13.28396 | 0.098 | 0.0000 |
| VASP | r2scan+rvv10 | 600 | Li1F1 | 7.865 | 56 | −13.28395 | −0.220 | 0.0000 |
| VASP | r2scan+rvv10 (spin) | 500 | Ta2Sb4 | 22.647 | 13 | −203.86620 |  | 0.2907 |
| VASP | r2scan+rvv10 | 600 | Ta2Sb4 | 22.531 | 13 | −203.89862 | −0.011 | 0.0191 |
| VASP | r2scan+rvv10 | 600 | Ta2Sb4 | 22.531 | 51 | −203.89848 | 0.021 | 0.0851 |
| VASP | r2scan+rvv10 (spin) | 500 | Ta2Sb4 | 22.531 | 56 | −203.88109 |  | 0.1101 |
| VASP | r2scan+rvv10 | 500 | Ta2Sb4 | 22.531 | 56 | −203.88109 |  | 0.1102 |
| VASP | r2scan+rvv10 | 600 | Ta2Sb4 | 22.531 | 112 | −203.90145 | 0.006 | 0.0867 |
| VASP | r2scan+rvv10 (spin) | 500 | Ta5Sb4 | 21.062 | 8 | −356.76923 |  | 0.2483 |
| VASP | r2scan+rvv10 | 600 | Ta5Sb4 | 20.745 | 11 | −356.79079 | 0.163 | 0.0210 |
| VASP | r2scan+rvv10 (spin) | 500 | Ta5Sb4 | 20.745 | 24 | −356.76689 |  | 0.1286 |
| VASP | r2scan+rvv10 | 500 | Ta5Sb4 | 20.745 | 24 | −356.76689 |  | 0.1309 |
| VASP | r2scan+rvv10 | 600 | Ta5Sb4 | 20.745 | 53 | −356.80306 | 0.237 | 0.1294 |
| VASP | r2scan+rvv10 (spin) | 500 | Bi2 | 36.855 | 13 | −115.77432 |  | 0.1963 |
| VASP | r2scan+rvv10 | 600 | Bi2 | 35.870 | 13 | −115.79548 | −0.057 | 0.0144 |
| VASP | r2scan+rvv10 | 600 | Bi2 | 35.870 | 40 | −115.74616 | 0.086 | 0.2040 |
| VASP | r2scan+rvv10 | 600 | Bi2 | 35.504 | 40 | −115.75106 | −0.000 | 0.0005 |
